# A comparison of methods: K2Na2Ca10Ag3HgCl28 (part 1 of 2)

The nominal charges in K2Na2Ca10Ag3HgCl28 are K +1, Na +1, Ca +2, Ag +1, Hg +1 and Cl -1.

VASP's OUTCAR for polymorph F3-1, relaxed in r2SCAN+D3(BJ)
  FREE ENERGIE OF THE ION-ELECTRON SYSTEM (eV)
  ---------------------------------------------------
  free  energy   TOTEN  =      -527.95919383 eV
  energy  without entropy=     -527.94193633  energy(sigma->0) =     -527.95056508
 Edisp (eV)   -5.07255
  in kB      -0.23700    -0.16739     0.00995     0.04193     0.01792     0.05849
  external pressure =       -0.13 kB  Pullay stress =        0.00 kB
 VOLUME and BASIS-vectors are now :
 -----------------------------------------------------------------------------
  energy-cutoff  :      600.00
  volume of cell :     1203.61
      direct lattice vectors                 reciprocal lattice vectors
     6.525784647  0.002438177 -0.003837085     0.153236529 -0.000299446 -0.003164365
     0.014723802  7.539788645 -0.000484780    -0.000055872  0.132629131 -0.010745977
     0.509010487  1.982161058 24.461605652     0.000024036  0.000002581  0.040879682
  length of vectors
     6.525786231  7.539803037 24.547061030     0.153269490  0.133063765  0.040879689

VASP's OUTCAR for polymorph F3-1, relaxed in r2SCAN+D4
  FREE ENERGIE OF THE ION-ELECTRON SYSTEM (eV)
  ---------------------------------------------------
  free  energy   TOTEN  =      -526.38559956 eV
  energy  without entropy=     -526.36857136  energy(sigma->0) =     -526.37708546
  Edisp (eV):   -3.44996
  in kB      -0.82496    -0.72553    -0.58321     0.01592     0.03660     0.05442
  external pressure =       -0.71 kB  Pullay stress =        0.00 kB
 VOLUME and BASIS-vectors are now :
 -----------------------------------------------------------------------------
  energy-cutoff  :      600.00
  volume of cell :     1216.84
      direct lattice vectors                 reciprocal lattice vectors
     6.551325164  0.005159462 -0.000869873     0.152640730 -0.000359482 -0.003219675
     0.017917101  7.559653168  0.005379973    -0.000105618  0.132289138 -0.010801122
     0.523010348  2.006604486 24.571219123     0.000005427 -0.000028978  0.040700272
  length of vectors
     6.551327253  7.559676315 24.658564650     0.152675106  0.132729392  0.040700283

VASP's OUTCAR for polymorph F3-1, relaxed in r2SCAN+rVV10
  FREE ENERGIE OF THE ION-ELECTRON SYSTEM (eV)
  ---------------------------------------------------
  free  energy   TOTEN  =      -510.47239637 eV
  energy  without entropy=     -510.45619450  energy(sigma->0) =     -510.46429543
  in kB      -0.66186    -0.72365    -0.74680     0.05150     0.01282     0.01063
  external pressure =       -0.71 kB  Pullay stress =        0.00 kB
 VOLUME and BASIS-vectors are now :
 -----------------------------------------------------------------------------
  energy-cutoff  :      600.00
  volume of cell :     1204.68
      direct lattice vectors                 reciprocal lattice vectors
     6.525184938 -0.003440913  0.012213590     0.153257742 -0.000325980 -0.002966530
     0.015897357  7.545280190 -0.007826294     0.000090265  0.132521698 -0.010889444
     0.477872632  2.010161806 24.467105994    -0.000076475  0.000042552  0.040869198
  length of vectors
     6.525197275  7.545300996 24.554192889     0.153286797  0.132968374  0.040869292

VASP's OUTCAR for polymorph S15, relaxed in r2SCAN+D3(BJ)
  FREE ENERGIE OF THE ION-ELECTRON SYSTEM (eV)
  ---------------------------------------------------
  free  energy   TOTEN  =      -527.80982761 eV
  energy  without entropy=     -527.80816707  energy(sigma->0) =     -527.80899734
 Edisp (eV)   -5.03746
  in kB      -0.51339    -0.47811    -0.57170     0.00803    -0.01520    -0.00907
  external pressure =       -0.52 kB  Pullay stress =        0.00 kB
 VOLUME and BASIS-vectors are now :
 -----------------------------------------------------------------------------
  energy-cutoff  :      600.00
  volume of cell :     1211.68
      direct lattice vectors                 reciprocal lattice vectors
     6.596699865 -0.000538478  0.000317889     0.151590890 -0.000923840 -0.000309789
     0.045427924  7.453719562  0.001343886     0.000011122  0.134161774 -0.003530316
     0.054311334  0.648441492 24.642744572    -0.000001956 -0.000007305  0.040580092
  length of vectors
     6.596699895  7.453858116 24.651334368     0.151594021  0.134208215  0.040580093

VASP's OUTCAR for polymorph S15, relaxed in r2SCAN+D4
  FREE ENERGIE OF THE ION-ELECTRON SYSTEM (eV)
  ---------------------------------------------------
  free  energy   TOTEN  =      -526.25014837 eV
  energy  without entropy=     -526.24851211  energy(sigma->0) =     -526.24933024
  Edisp (eV):   -3.44279
  in kB      -0.47833    -0.48550    -0.47602    -0.00753    -0.01037    -0.00256
  external pressure =       -0.48 kB  Pullay stress =        0.00 kB
 VOLUME and BASIS-vectors are now :
 -----------------------------------------------------------------------------
  energy-cutoff  :      600.00
  volume of cell :     1221.76
      direct lattice vectors                 reciprocal lattice vectors
     6.610837306 -0.001147951  0.000012308     0.151266612 -0.000907699 -0.000301905
     0.044837828  7.472330537 -0.000522733     0.000023245  0.133826673 -0.003484107
     0.053226529  0.643893979 24.732713344    -0.000000075  0.000002829  0.040432207
  length of vectors
     6.610837406  7.472465080 24.741150779     0.151269637  0.133872021  0.040432207

VASP's OUTCAR for polymorph S15, relaxed in r2SCAN+rVV10
  FREE ENERGIE OF THE ION-ELECTRON SYSTEM (eV)
  ---------------------------------------------------
  free  energy   TOTEN  =      -510.31482927 eV
  energy  without entropy=     -510.31331111  energy(sigma->0) =     -510.31407019
  in kB      -0.64283    -0.65321    -0.46430    -0.02381     0.00876     0.00495
  external pressure =       -0.59 kB  Pullay stress =        0.00 kB
 VOLUME and BASIS-vectors are now :
 -----------------------------------------------------------------------------
  energy-cutoff  :      600.00
  volume of cell :     1208.79
      direct lattice vectors                 reciprocal lattice vectors
     6.595488685  0.000000000 -0.000000000     0.151618788 -0.000936310 -0.000303320
     0.046028320  7.453472827 -0.000000000    -0.000000000  0.134165646 -0.003513829
     0.053168786  0.643997709 24.589239011     0.000000000  0.000000000  0.040668196
  length of vectors
     6.595488685  7.453614948 24.597728251     0.151621982  0.134211653  0.040668196

VASP's OUTCAR for polymorph F2, relaxed in r2SCAN+D3(BJ)
  FREE ENERGIE OF THE ION-ELECTRON SYSTEM (eV)
  ---------------------------------------------------
  free  energy   TOTEN  =      -527.85540500 eV
  energy  without entropy=     -527.83910041  energy(sigma->0) =     -527.84725270
 Edisp (eV)   -5.00192
  in kB      -1.08695    -1.00890    -0.93643     0.00241     0.05540    -0.00958
  external pressure =       -1.01 kB  Pullay stress =        0.00 kB
 VOLUME and BASIS-vectors are now :
 -----------------------------------------------------------------------------
  energy-cutoff  :      600.00
  volume of cell :     1220.86
      direct lattice vectors                 reciprocal lattice vectors
     6.402796253  0.000470415  0.001426038     0.156180982  0.000271145  0.003414132
    -0.013049411  7.502696338  0.001098467    -0.000012693  0.133283487  0.013021732
    -0.551238512 -2.482972584 25.413843247    -0.000008763 -0.000005776  0.039347879
  length of vectors
     6.402796430  7.502707767 25.540799622     0.156218529  0.133918085  0.039347880

VASP's OUTCAR for polymorph F2, relaxed in r2SCAN+D4
  FREE ENERGIE OF THE ION-ELECTRON SYSTEM (eV)
  ---------------------------------------------------
  free  energy   TOTEN  =      -526.32320732 eV
  energy  without entropy=     -526.30691799  energy(sigma->0) =     -526.31506265
  Edisp (eV):   -3.43471
  in kB      -1.09924    -1.01348    -0.97073    -0.01044     0.04263    -0.02284
  external pressure =       -1.03 kB  Pullay stress =        0.00 kB
 VOLUME and BASIS-vectors are now :
 -----------------------------------------------------------------------------
  energy-cutoff  :      600.00
  volume of cell :     1231.11
      direct lattice vectors                 reciprocal lattice vectors
     6.419840791  0.000780236  0.001689837     0.155766177  0.000262115  0.003396370
    -0.012722353  7.520452854  0.003087488    -0.000019567  0.132965369  0.012943216
    -0.551793772 -2.482149164 25.498229309    -0.000010321 -0.000016118  0.039216617
  length of vectors
     6.419841060  7.520464249 25.624699779     0.155803421  0.133593849  0.039216622

VASP's OUTCAR for polymorph F2, relaxed in r2SCAN+rVV10
  FREE ENERGIE OF THE ION-ELECTRON SYSTEM (eV)
  ---------------------------------------------------
  free  energy   TOTEN  =      -510.36567365 eV
  energy  without entropy=     -510.34932193  energy(sigma->0) =     -510.35749779
  in kB      -1.08683    -0.98858    -0.92028     0.00820     0.03747     0.03534
  external pressure =       -1.00 kB  Pullay stress =        0.00 kB
 VOLUME and BASIS-vectors are now :
 -----------------------------------------------------------------------------
  energy-cutoff  :      600.00
  volume of cell :     1219.26
      direct lattice vectors                 reciprocal lattice vectors
     6.398589735 -0.001018903 -0.004921438     0.156287040  0.000244328  0.003331955
    -0.012373850  7.502246275  0.030270911     0.000031667  0.133238643  0.013586667
    -0.537236880 -2.588871580 25.389210815     0.000030257 -0.000158810  0.039371256
  length of vectors
     6.398591709  7.502317549 25.526513771     0.156322744  0.133929588  0.039371588

VASP's OUTCAR for polymorph F1, relaxed in r2SCAN+D3(BJ)
  FREE ENERGIE OF THE ION-ELECTRON SYSTEM (eV)
  ---------------------------------------------------
  free  energy   TOTEN  =      -527.96540233 eV
  energy  without entropy=     -527.96539593  energy(sigma->0) =     -527.96539913
 Edisp (eV)   -5.18455
  in kB      -0.67778    -0.69208    -0.71425    -0.00494    -0.00555     0.01288
  external pressure =       -0.69 kB  Pullay stress =        0.00 kB
 VOLUME and BASIS-vectors are now :
 -----------------------------------------------------------------------------
  energy-cutoff  :      600.00
  volume of cell :     1173.17
      direct lattice vectors                 reciprocal lattice vectors
     8.746710261  0.002114069 -0.000821017     0.114325600  0.019462109  0.017100143
    -1.986660674 11.672109394 -0.002204156    -0.000018125  0.085676428  0.027513804
    -1.090583289 -3.690612701 11.491640452     0.000008164  0.000017824  0.087026277
  length of vectors
     8.746710555 11.839973108 12.118902355     0.117224278  0.089985888  0.087026279

VASP's OUTCAR for polymorph F1, relaxed in r2SCAN+D4
  FREE ENERGIE OF THE ION-ELECTRON SYSTEM (eV)
  ---------------------------------------------------
  free  energy   TOTEN  =      -526.34548299 eV
  energy  without entropy=     -526.34547753  energy(sigma->0) =     -526.34548026
  Edisp (eV):   -3.52602
  in kB      -0.75497    -0.78855    -0.79239    -0.00290     0.00762     0.01577
  external pressure =       -0.78 kB  Pullay stress =        0.00 kB
 VOLUME and BASIS-vectors are now :
 -----------------------------------------------------------------------------
  energy-cutoff  :      600.00
  volume of cell :     1183.75
      direct lattice vectors                 reciprocal lattice vectors
     8.772814214  0.002273249 -0.004250643     0.113991771  0.019392314  0.017107034
    -1.992385837 11.714438692 -0.003184778    -0.000008816  0.085370705  0.027461341
    -1.098402682 -3.705751503 11.519937465     0.000042058  0.000030757  0.086819931
  length of vectors
     8.772815539 11.882663226 12.151051059     0.116888136  0.089678775  0.086819946

VASP's OUTCAR for polymorph F1, relaxed in r2SCAN+rVV10
  FREE ENERGIE OF THE ION-ELECTRON SYSTEM (eV)
  ---------------------------------------------------
  free  energy   TOTEN  =      -510.53449994 eV
  energy  without entropy=     -510.53449233  energy(sigma->0) =     -510.53449614
  in kB      -0.75385    -0.72616    -0.74704     0.01788    -0.02520     0.03225
  external pressure =       -0.74 kB  Pullay stress =        0.00 kB
 VOLUME and BASIS-vectors are now :
 -----------------------------------------------------------------------------
  energy-cutoff  :      600.00
  volume of cell :     1172.04
      direct lattice vectors                 reciprocal lattice vectors
     8.747001491 -0.007120554  0.012420516     0.114316158  0.019392424  0.017268463
    -1.980060425 11.667783972  0.004997052     0.000030621  0.085699468  0.027565988
    -1.107963824 -3.692766902 11.481616122    -0.000123678 -0.000058277  0.087065075
  length of vectors
     8.747013208 11.834603799 12.111631599     0.117228195  0.090023794  0.087065182

VASP's OUTCAR for polymorph S68, relaxed in r2SCAN+D3(BJ)
  FREE ENERGIE OF THE ION-ELECTRON SYSTEM (eV)
  ---------------------------------------------------
  free  energy   TOTEN  =      -527.82547416 eV
  energy  without entropy=     -527.82495104  energy(sigma->0) =     -527.82521260
 Edisp (eV)   -5.13116
  in kB      -0.77589    -0.78786    -0.72835     0.00647    -0.00334     0.00200
  external pressure =       -0.76 kB  Pullay stress =        0.00 kB
 VOLUME and BASIS-vectors are now :
 -----------------------------------------------------------------------------
  energy-cutoff  :      600.00
  volume of cell :     1193.06
      direct lattice vectors                 reciprocal lattice vectors
     6.707966526  0.001910413  0.002707136     0.149076016  0.000097467  0.001067728
    -0.004813216  7.416029763 -0.004950975    -0.000038590  0.134843324  0.000462507
    -0.171718542 -0.082309197 23.982823213    -0.000016835  0.000027826  0.041696484
  length of vectors
     6.707967345  7.416032977 23.983579201     0.149079871  0.134844123  0.041696496

VASP's OUTCAR for polymorph S68, relaxed in r2SCAN+D4
  FREE ENERGIE OF THE ION-ELECTRON SYSTEM (eV)
  ---------------------------------------------------
  free  energy   TOTEN  =      -526.22293658 eV
  energy  without entropy=     -526.22248712  energy(sigma->0) =     -526.22271185
  Edisp (eV):   -3.49187
  in kB      -0.96049    -0.95782    -0.90391     0.02245    -0.02313    -0.00880
  external pressure =       -0.94 kB  Pullay stress =        0.00 kB
 VOLUME and BASIS-vectors are now :
 -----------------------------------------------------------------------------
  energy-cutoff  :      600.00
  volume of cell :     1203.65
      direct lattice vectors                 reciprocal lattice vectors
     6.726384419  0.001520036  0.003934911     0.148667649  0.000105434  0.001036928
    -0.005263769  7.434682101 -0.001269023    -0.000030626  0.134504788  0.000394093
    -0.167825197 -0.070558716 24.068810672    -0.000024307  0.000007074  0.041547396
  length of vectors
     6.726385741  7.434684073 24.069499184     0.148671303  0.134505369  0.041547404

VASP's OUTCAR for polymorph S68, relaxed in r2SCAN+rVV10
  FREE ENERGIE OF THE ION-ELECTRON SYSTEM (eV)
  ---------------------------------------------------
  free  energy   TOTEN  =      -510.35429158 eV
  energy  without entropy=     -510.35374488  energy(sigma->0) =     -510.35401823
  in kB      -0.75749    -0.77507    -0.87299     0.05303    -0.15570     0.00471
  external pressure =       -0.80 kB  Pullay stress =        0.00 kB
 VOLUME and BASIS-vectors are now :
 -----------------------------------------------------------------------------
  energy-cutoff  :      600.00
  volume of cell :     1192.84
      direct lattice vectors                 reciprocal lattice vectors
     6.708865862 -0.000000000 -0.000000000     0.149056490  0.000139195  0.001128199
    -0.006925632  7.416280209  0.000000000     0.000000000  0.134838487  0.000372688
    -0.181397793 -0.066263969 23.974273950     0.000000000 -0.000000000  0.041711378
  length of vectors
     6.708865862  7.416283443 23.975051773     0.149060825  0.134839002  0.041711378

VASP's OUTCAR for polymorph F2-10, relaxed in r2SCAN+D3(BJ)
  FREE ENERGIE OF THE ION-ELECTRON SYSTEM (eV)
  ---------------------------------------------------
  free  energy   TOTEN  =      -527.80335165 eV
  energy  without entropy=     -527.78900302  energy(sigma->0) =     -527.79617733
 Edisp (eV)   -4.99847
  in kB      -0.94546    -0.81321    -0.81270     0.04065     0.00367     0.02050
  external pressure =       -0.86 kB  Pullay stress =        0.00 kB
 VOLUME and BASIS-vectors are now :
 -----------------------------------------------------------------------------
  energy-cutoff  :      600.00
  volume of cell :     1221.32
      direct lattice vectors                 reciprocal lattice vectors
     6.476631178 -0.001793934  0.000188233     0.154401254 -0.000430630 -0.003968303
     0.020827295  7.467012681  0.000060242     0.000037517  0.133922378 -0.014522331
     0.656699476  2.738333066 25.254121929    -0.000001151 -0.000000316  0.039597561
  length of vectors
     6.476631429  7.467041727 25.410635501     0.154452841  0.134707471  0.039597561

VASP's OUTCAR for polymorph F2-10, relaxed in r2SCAN+D4
  FREE ENERGIE OF THE ION-ELECTRON SYSTEM (eV)
  ---------------------------------------------------
  free  energy   TOTEN  =      -526.25788184 eV
  energy  without entropy=     -526.24340023  energy(sigma->0) =     -526.25064104
  Edisp (eV):   -3.41888
  in kB      -0.99608    -0.87510    -0.87355     0.04260    -0.00428     0.01265
  external pressure =       -0.91 kB  Pullay stress =        0.00 kB
 VOLUME and BASIS-vectors are now :
 -----------------------------------------------------------------------------
  energy-cutoff  :      600.00
  volume of cell :     1231.07
      direct lattice vectors                 reciprocal lattice vectors
     6.491315307 -0.003035017 -0.003316532     0.154049818 -0.000399743 -0.003873492
     0.019447991  7.487863154  0.000706653     0.000055037  0.133550674 -0.014492029
     0.643971587  2.748086951 25.327323748     0.000020171 -0.000003779  0.039482948
  length of vectors
     6.491316864  7.487888443 25.484112885     0.154099027  0.134334673  0.039482953

VASP's OUTCAR for polymorph F2-10, relaxed in r2SCAN+rVV10
  FREE ENERGIE OF THE ION-ELECTRON SYSTEM (eV)
  ---------------------------------------------------
  free  energy   TOTEN  =      -510.30919669 eV
  energy  without entropy=     -510.29468382  energy(sigma->0) =     -510.30194026
  in kB      -0.52019    -0.43033    -0.48249     0.00229    -0.01148     0.03693
  external pressure =       -0.48 kB  Pullay stress =        0.00 kB
 VOLUME and BASIS-vectors are now :
 -----------------------------------------------------------------------------
  energy-cutoff  :      600.00
  volume of cell :     1217.83
      direct lattice vectors                 reciprocal lattice vectors
     6.465818516  0.009742313  0.012176720     0.154666743 -0.000244932 -0.003671156
     0.011637128  7.456419087 -0.007201410    -0.000174466  0.134098759 -0.014648150
     0.603903167  2.759870085 25.258464763    -0.000074612  0.000038351  0.039588282
  length of vectors
     6.465837322  7.456431646 25.415971831     0.154710500  0.134896537  0.039588370

VASP's OUTCAR for polymorph S91, relaxed in r2SCAN+D3(BJ)
  FREE ENERGIE OF THE ION-ELECTRON SYSTEM (eV)
  ---------------------------------------------------
  free  energy   TOTEN  =      -527.72576247 eV
  energy  without entropy=     -527.72576247  energy(sigma->0) =     -527.72576247
 Edisp (eV)   -5.07028
  in kB      -0.82313    -0.84934    -0.73046     0.02932     0.01100     0.03494
  external pressure =       -0.80 kB  Pullay stress =        0.00 kB
 VOLUME and BASIS-vectors are now :
 -----------------------------------------------------------------------------
  energy-cutoff  :      600.00
  volume of cell :     1203.21
      direct lattice vectors                 reciprocal lattice vectors
     6.672488411 -0.001330452  0.002043782     0.149869009  0.000232074  0.000528675
    -0.011688522  7.554202905 -0.002620531     0.000021532  0.132382183  0.015882012
    -0.079774633 -2.863897310 23.871704027    -0.000012829  0.000014512  0.041892298
  length of vectors
     6.672488857  7.554212402 24.043014057     0.149870122  0.133331471  0.041892302

VASP's OUTCAR for polymorph S91, relaxed in r2SCAN+D4
  FREE ENERGIE OF THE ION-ELECTRON SYSTEM (eV)
  ---------------------------------------------------
  free  energy   TOTEN  =      -526.15417065 eV
  energy  without entropy=     -526.15417065  energy(sigma->0) =     -526.15417065
  Edisp (eV):   -3.45812
  in kB      -0.98596    -0.97936    -0.90582     0.05369     0.05320     0.03927
  external pressure =       -0.96 kB  Pullay stress =        0.00 kB
 VOLUME and BASIS-vectors are now :
 -----------------------------------------------------------------------------
  energy-cutoff  :      600.00
  volume of cell :     1214.76
      direct lattice vectors                 reciprocal lattice vectors
     6.697193674 -0.004030004  0.001888401     0.149316299  0.000292019  0.000530278
    -0.014785876  7.568239301 -0.004339058     0.000075046  0.132140361  0.015848327
    -0.079497873 -2.874586299 23.968134164    -0.000011751  0.000023899  0.041724890
  length of vectors
     6.697195153  7.568254988 24.140029445     0.149317527  0.133087378  0.041724899

VASP's OUTCAR for polymorph S91, relaxed in r2SCAN+rVV10
  FREE ENERGIE OF THE ION-ELECTRON SYSTEM (eV)
  ---------------------------------------------------
  free  energy   TOTEN  =      -510.23971053 eV
  energy  without entropy=     -510.23854308  energy(sigma->0) =     -510.23912680
  in kB      -0.61191    -0.65787    -0.67803    -0.00654     0.01172    -0.02241
  external pressure =       -0.65 kB  Pullay stress =        0.00 kB
 VOLUME and BASIS-vectors are now :
 -----------------------------------------------------------------------------
  energy-cutoff  :      600.00
  volume of cell :     1199.63
      direct lattice vectors                 reciprocal lattice vectors
     6.665544948  0.000000000  0.000000000     0.150025243  0.000201954  0.000575608
    -0.010169624  7.554698136  0.000000000    -0.000000000  0.132367963  0.015868062
    -0.087557921 -2.855848970 23.822878209     0.000000000 -0.000000000  0.041976456
  length of vectors
     6.665544948  7.554704981 23.993604687     0.150026483  0.133315689  0.041976456

VASP's OUTCAR for polymorph S56, relaxed in r2SCAN+D3(BJ)
  FREE ENERGIE OF THE ION-ELECTRON SYSTEM (eV)
  ---------------------------------------------------
  free  energy   TOTEN  =      -527.83378213 eV
  energy  without entropy=     -527.83279390  energy(sigma->0) =     -527.83328802
 Edisp (eV)   -5.11962
  in kB      -0.71356    -0.75320    -0.72911     0.05053    -0.03680     0.00475
  external pressure =       -0.73 kB  Pullay stress =        0.00 kB
 VOLUME and BASIS-vectors are now :
 -----------------------------------------------------------------------------
  energy-cutoff  :      600.00
  volume of cell :     1195.57
      direct lattice vectors                 reciprocal lattice vectors
     6.694297160 -0.002800472 -0.006145559     0.149379657 -0.000174405 -0.001252905
     0.008670690  7.403085310  0.003264722     0.000055909  0.135079039 -0.000652989
     0.202476009  0.116536209 24.124312519     0.000038046 -0.000018325  0.041451728
  length of vectors
     6.694300567  7.403091108 24.125443659     0.149385013  0.135080629  0.041451749

VASP's OUTCAR for polymorph S56, relaxed in r2SCAN+D4
  FREE ENERGIE OF THE ION-ELECTRON SYSTEM (eV)
  ---------------------------------------------------
  free  energy   TOTEN  =      -526.23569944 eV
  energy  without entropy=     -526.23474594  energy(sigma->0) =     -526.23522269
  Edisp (eV):   -3.48551
  in kB      -0.76809    -0.82002    -0.71700     0.05029    -0.03948     0.00428
  external pressure =       -0.77 kB  Pullay stress =        0.00 kB
 VOLUME and BASIS-vectors are now :
 -----------------------------------------------------------------------------
  energy-cutoff  :      600.00
  volume of cell :     1206.01
      direct lattice vectors                 reciprocal lattice vectors
     6.710201717 -0.003125285 -0.008263584     0.149025259 -0.000167102 -0.001201510
     0.008339674  7.421237491  0.002263894     0.000061981  0.134748540 -0.000632229
     0.195383110  0.113538577 24.217907025     0.000050844 -0.000012653  0.041291409
  length of vectors
     6.710207533  7.421242522 24.218961296     0.149030196  0.134750037  0.041291442

VASP's OUTCAR for polymorph S56, relaxed in r2SCAN+rVV10
  FREE ENERGIE OF THE ION-ELECTRON SYSTEM (eV)
  ---------------------------------------------------
  free  energy   TOTEN  =      -510.36698552 eV
  energy  without entropy=     -510.36589271  energy(sigma->0) =     -510.36643912
  in kB      -0.38994    -0.47850    -0.44277    -0.04356     0.09832    -0.05200
  external pressure =       -0.44 kB  Pullay stress =        0.00 kB
 VOLUME and BASIS-vectors are now :
 -----------------------------------------------------------------------------
  energy-cutoff  :      600.00
  volume of cell :     1193.12
      direct lattice vectors                 reciprocal lattice vectors
     6.694494531  0.000000000  0.000000000     0.149376476 -0.000237557 -0.001391941
     0.011765971  7.398470668  0.000000000     0.000000000  0.135163069 -0.000594191
     0.224641023  0.105899177 24.089330987     0.000000000 -0.000000000  0.041512153
  length of vectors
     6.694494531  7.398480024 24.090611151     0.149383150  0.135164375  0.041512153

VASP's OUTCAR for polymorph F3, relaxed in r2SCAN+D3(BJ)
  FREE ENERGIE OF THE ION-ELECTRON SYSTEM (eV)
  ---------------------------------------------------
  free  energy   TOTEN  =      -527.77148642 eV
  energy  without entropy=     -527.76773994  energy(sigma->0) =     -527.76961318
 Edisp (eV)   -5.05951
  in kB      -0.73698    -0.75328    -0.79949    -0.01680     0.01790     0.01901
  external pressure =       -0.76 kB  Pullay stress =        0.00 kB
 VOLUME and BASIS-vectors are now :
 -----------------------------------------------------------------------------
  energy-cutoff  :      600.00
  volume of cell :     1207.01
      direct lattice vectors                 reciprocal lattice vectors
     6.774698902 -0.001075207 -0.000439989     0.147608130  0.000103664  0.001194921
    -0.005176557  7.346395857  0.002127136     0.000021725  0.136120646  0.001863291
    -0.196091520 -0.331941532 24.251906532     0.000002676 -0.000011937  0.041233730
  length of vectors
     6.774699001  7.346397989 24.254970779     0.147613003  0.136133400  0.041233732

VASP's OUTCAR for polymorph F3, relaxed in r2SCAN+D4
  FREE ENERGIE OF THE ION-ELECTRON SYSTEM (eV)
  ---------------------------------------------------
  free  energy   TOTEN  =      -526.20501386 eV
  energy  without entropy=     -526.20154784  energy(sigma->0) =     -526.20328085
  Edisp (eV):   -3.44865
  in kB      -0.76981    -0.77084    -0.76330    -0.00595     0.01187    -0.00504
  external pressure =       -0.77 kB  Pullay stress =        0.00 kB
 VOLUME and BASIS-vectors are now :
 -----------------------------------------------------------------------------
  energy-cutoff  :      600.00
  volume of cell :     1219.71
      direct lattice vectors                 reciprocal lattice vectors
     6.788328272 -0.001018081 -0.005512706     0.147312745  0.000103170  0.001299629
    -0.005122620  7.377469501 -0.005006216     0.000021942  0.135549196  0.001986403
    -0.214618750 -0.356879922 24.355325410     0.000033348  0.000027885  0.041059485
  length of vectors
     6.788330587  7.377472979 24.358885449     0.147318514  0.135563751  0.041059508
